# A swap for S101: K3Np5Br28

Its self-consistent runs, the preliminary ones and those for corrections included. Energies and band edges depend on the program, functional, cutoff and k-points. A gap that is reported also takes in k-points off these meshes. Identical rows are listed once. This build of our DFT code has its own zero of energy, so its totals and levels can't be compared with an earlier build's, and its gaps can differ too
| Program | Functional | Cutoff (eV) | Cell | Å³/atom | k-points | Energy (eV) | Band edges on its mesh (eV) | Pressure (GPa) | Largest force (eV/Å) |
| --- | --- | --- | --- | --- | --- | --- | --- | --- | --- |
| Our DFT code | r2scan+rvv10 (spin) | 500 | K3Np5Br28 | 35.724 | 7 | −111.25995 | −6.7901 −6.6197 | 0.020 | 0.1009 |
| Our DFT code | r2scan+rvv10 (spin) | 500 | K3Np5Br28 | 35.417 | 11 | −111.28975 | −6.8162 −6.5845 | −0.001 | 0.0024 |
| Our DFT code | r2scan+rvv10 (spin) | 500 | K3Np5Br28 | 35.417 | 28 | −111.28975 | −6.8162 −6.5973 | −0.001 | 0.0024 |
| Our DFT code | r2scan+rvv10 (spin) | 500 | K3Np5Br28 | 35.417 | 19 | −111.28975 | −6.8162 −6.5966 | −0.001 | 0.0024 |
| Our DFT code | r2scan+rvv10 (spin) | 500 | K6Np10Br56 | 35.417 | 6 | −221.33015 | −7.0148 −6.4878 | 0.159 | 0.0035 |
| Our DFT code | r2scan+rvv10 (spin) | 500 | K6Np10Br56 | 35.417 | 6 | −221.30400 | −7.0191 −6.4879 | 0.160 | 0.0722 |
| Our DFT code | r2scan+rvv10 (spin) | 500 | Np10K6Br56 | 35.417 | 6 | −221.16150 | −6.9020 −6.4667 | 0.131 | 0.0111 |
| Our DFT code | r2scan+rvv10 (spin) | 500 | Np10K6Br56 | 35.417 | 6 | −221.14530 | −6.8991 −6.4658 | 0.133 | 0.0592 |
| Our DFT code | r2scan+rvv10 (spin) | 500 | K6Np10Br56 | 35.417 | 6 | −221.59911 | −6.6665 −6.3244 | 0.185 | 0.0105 |
| Our DFT code | r2scan+rvv10 (spin) | 500 | K6Np10Br56 | 35.417 | 6 | −221.58420 | −6.6606 −6.3152 | 0.186 | 0.0743 |
| Our DFT code | r2scan+rvv10 (spin) | 500 | K3Np5Br28 | 35.417 | 20 | −111.28975 | −6.8161 −6.5967 | −0.001 | 0.0024 |
| Our DFT code | r2scan+rvv10 (spin) | 500 | K3Np5Br28 | 35.417 | 19 | −111.28975 | −6.8162 −6.5966 |  |  |
| Our DFT code | r2scan+rvv10 (spin) | 500 | K3Np5Br28 | 35.417 | 10 | −111.28969 | −6.8161 −6.5963 | −0.001 | 0.0024 |
| Our DFT code | r2scan+rvv10 (spin) | 500 | K6Np10Br56 | 35.417 | 10 | −221.59437 | −6.6684 −6.3326 | 0.183 | 0.0673 |
| Our DFT code | r2scan+rvv10 (spin) | 500 | K6Np10Br56 | 35.417 | 6 | −222.57934 | −6.8169 −6.5976 | −0.000 | 0.0040 |
| Our DFT code | r2scan+rvv10 (spin) | 500 | K6Np10Br56 | 35.417 | 10 | −222.57944 | −6.8169 −6.5979 | −0.000 | 0.0040 |
